# Powder patterns and thermal motion: CsRbZn3AuH9, polymorph S148

DFT here is VASP in r²SCAN+rVV10. “The potential” is a learned interatomic potential.

The nominal charges in CsRbZn3AuH9 are Cs +1, Rb +1, Zn +2, Au +1 and H -1.

Conventional cell of polymorph S148 in DFT, without thermal expansion
| Space group | a (Å) | b | c | α (°) | β | γ |
| --- | --- | --- | --- | --- | --- | --- |
| P1 | 7.145 | 7.837 | 9.185 | 87.0 | 73.9 | 87.0 |

Its highest X-ray peaks from 2θ = 3.1° to 70°, simulated for a wavelength of 1.5406 Å and lines 0.12° wide, each given by the reflection that adds the most at its top
| h k l | d (Å) | 2θ (°) | Peak's height (highest = 100) |
| --- | --- | --- | --- |
| 0 0 1 | 8.819 | 10.02 | 100 |
| 1 0 0 | 6.860 | 12.89 | 72 |
| 1 0 1 | 6.323 | 14.00 | 18 |
| 0 2 0 | 3.910 | 22.72 | 28 |
| 2 0 1 | 3.543 | 25.12 | 29 |
| 2 0 −1 | 2.936 | 30.42 | 24 |

Mean square displacements in S148 at 300 K, in the learned potential (Å²)
| H | Zn | Rb | Cs | Au |
| --- | --- | --- | --- | --- |
| 0.1828 | 0.0262 | 0.0403 | 0.0544 | 0.0197 |

Limits and warnings
Texture, absorption, anomalous scattering and diffuse scattering are left out.
The peaks' angles have no error bar, since the learned potential's relaxed structure is too far from DFT's for their lines to be compared.
No thermal expansion could be calculated for S148, so its cell is the static one, and a warm sample's lines would shift.
For these phonons DFT's structure of S148 was relaxed afresh in the learned potential, which changed it by 0.0% in volume and up to 0.30 Å in an atom's place. Only the thermal motion and expansion come from the result, which can differ from the search's structure too.
With the force constants interpolated between the supercell's own wave vectors, S148 has imaginary modes down to 0.29i THz, which are left out of any sum that meets them. At q = (1/2, 0, 1/2) in the conventional cell's reciprocal axes, interpolation gives 0.27i THz, and a supercell that holds that wave vector gives 0.27i THz. So the potential has a weak instability there, and values that hang on the lowest modes are unsure.
In S148 88% of the rms force at 100 K isn't harmonic, so its values at that temperature and above are rough.
No separate long-range electric term is added to the phonons, so the splitting of longitudinal from transverse optical modes is missing at Γ and rough near it.
Ordinary hydrogen gives neutrons a large incoherent background, and the deuteride's strengths would differ.
